# Adsorption in HSE06 for S8: In4TeCl16

Its self-consistent runs, the preliminary ones and those for corrections included. Energies and band edges depend on the cutoff and k-points, and different programs and functionals share no zero. A gap that is reported also takes in k-points off these meshes
| Program | Functional | Cutoff (eV) | Cell | Å³/atom | k-points | Energy (eV) | Band edges on its mesh (eV) | Pressure (GPa) | Largest force (eV/Å) |
| --- | --- | --- | --- | --- | --- | --- | --- | --- | --- |
| Our DFT code | r2scan+rvv10 | 500 | In8Te2Cl32 | 29.818 | 6 | −93568.44029 | 1.4233 4.8008 | 0.038 | 0.0282 |
| Our DFT code | r2scan+rvv10 | 500 | In8Te2Cl32 | 30.026 | 6 | −93568.44368 | 1.3574 4.7645 | 0.000 | 0.0015 |
| Our DFT code | r2scan+rvv10 | 500 | In8Te2Cl32 | 30.026 | 13 | −93568.44367 | 1.3574 4.7194 | 0.000 | 0.0015 |
| Our DFT code | r2scan+rvv10 | 500 | Cl32In8Te2 | 49.231 | 4 | −93567.64836 | −2.1340 1.2630 | 0.009 | 0.0065 |
| Our DFT code | r2scan+rvv10 | 500 | Cl32In8Te2 | 49.231 | 6 | −93567.63690 | −2.1366 1.2634 | 0.010 | 0.0065 |
| Our DFT code | r2scan+rvv10 | 500 | Cl32In8Te2 | 49.231 | 4 | −93567.63586 | −2.1323 1.2644 | 0.011 | 0.0081 |
| Our DFT code | r2scan+rvv10 | 500 | Cl32In8Te2 | 49.231 | 4 | −93567.63615 | −2.1338 1.2633 | 0.010 | 0.0065 |
| Our DFT code | r2scan+rvv10 | 500 | H2 | 975.000 | 1 | −31.80139 | −10.7587 0.1264 | 0.000 | 0.0089 |
| Our DFT code | r2scan+rvv10 | 500 | Cl32In8Te2 | 49.231 | 4 | −93567.63615 | −2.1338 1.2633 |  | 0.0065 |
| Our DFT code | r2scan+rvv10 | 500 | Cl32In8Te2 | 49.231 | 6 | −93567.63690 | −2.1366 1.2634 |  | 0.0065 |
| Our DFT code | hse06+d4 | 420 | Cl32In8Te2 | 49.231 | 4 | −93397.07570 | −2.5026 1.4720 |  | 0.2778 |
| Our DFT code | hse06+d4 | 420 | H2 | 975.000 | 1 | −31.79663 | −11.5705 −0.0797 |  | 0.1289 |
| Our DFT code | hse06+d4 | 420 | Cl32In8Te2 | 49.231 | 4 | −93397.08294 | −2.5094 1.4710 |  | 0.2781 |
| Our DFT code | r2scan+rvv10 | 500 | Cl32In8Te2 | 49.231 | 4 | −93567.62902 | −2.1403 1.2622 |  | 0.1203 |
| Our DFT code | r2scan+rvv10 | 500 | Cl32In8Te2 | 49.231 | 8 | −93567.62976 | −2.1431 1.2623 |  | 0.1204 |
